# Phonons of K2MnF6 in DFT: K8MnZn2Co2Cu2PtF24

Calculated with VASP (r²SCAN+rVV10) and phonopy.

## The displacements

| Run | Atom | Displacement (Å) | Energy above the undisplaced cell (meV) | Restoring force over displacement (eV/Å²) | Electronic steps |
| --- | --- | --- | --- | --- | --- |
| 1 | K 1 | 0.0000 −0.0181 0.0085 | 1.71 | 2.742 | 23 |
| 2 | Mn 19 | 0.0000 −0.0181 0.0085 | 10.45 | 41.968 | 24 |
| 3 | F 28 | 0.0157 0.0090 0.0085 | 4.09 | 4.327 | 24 |
| 4 | F 28 | 0.0000 −0.0181 0.0085 | 5.77 | 19.080 | 22 |
| 5 | K 1 | 0.0000 0.0181 −0.0085 | 1.74 | 2.707 | 24 |
| 6 | F 28 | −0.0157 −0.0090 −0.0085 | 4.07 | 4.245 | 24 |
| 7 | F 28 | 0.0000 0.0181 −0.0085 | 5.61 | 17.089 | 21 |
| 8 | Mn 19 | 0.0000 0.0181 −0.0085 | 10.45 | 41.973 | 21 |

Beyond their steps' own cost, the displaced supercells lie about 2.1 meV above the undisplaced one, or 0.025 meV/atom. The energies that are counted from it include that offset.

## The run that the report quotes

```
DAV:  15    -0.690016877821E+03   -0.44669E-03   -0.11422E-02  3128   0.747E-01    0.444E-01
DAV:  16    -0.690015634945E+03    0.12429E-02   -0.95356E-03  3280   0.731E-01    0.737E-02
DAV:  17    -0.690015857867E+03   -0.22292E-03   -0.92198E-04  3240   0.210E-01    0.687E-02
DAV:  18    -0.690015842794E+03    0.15073E-04   -0.92941E-05  2928   0.707E-02    0.341E-02
DAV:  19    -0.690015761663E+03    0.81131E-04   -0.23654E-05  2296   0.567E-02    0.978E-03
DAV:  20    -0.690015748598E+03    0.13065E-04   -0.76967E-06  1592   0.207E-02    0.394E-03
DAV:  21    -0.690015746987E+03    0.16109E-05   -0.31242E-06  1352   0.181E-02
   1 F= -.69001575E+03 E0= -.69001575E+03  d E =-.107404E-43  mag=    27.0000
```

```
  FREE ENERGIE OF THE ION-ELECTRON SYSTEM (eV)
  ---------------------------------------------------
  free  energy   TOTEN  =      -690.01574699 eV

  energy  without entropy=     -690.01574699  energy(sigma->0) =     -690.01574699
 POSITION                                       TOTAL-FORCE (eV/Angst)
 -----------------------------------------------------------------------------------
     -0.00000      1.50188      3.53389        -0.000000      0.005513     -0.003642
      0.00000      1.50188      8.07909        -0.000000     -0.000018      0.001809
     -0.00000      1.50188     12.62429         0.000000      0.250710     -0.162518
     -2.77621      6.31041      8.07909        -0.002209     -0.002196     -0.000870
      5.55242      1.50188      8.07909        -0.001000     -0.004906      0.003390
     -2.77621     -3.30666      8.07909        -0.000845      0.003004     -0.002215
      2.77621      6.31041      8.07909         0.002209     -0.002196     -0.000870
     -5.55242      1.50188      8.07909         0.001000     -0.004906      0.003390
      2.77621     -3.30666      8.07909         0.000845      0.003004     -0.002215
     -1.47554     -5.55947      8.07909         0.001934     -0.000655     -0.002315
     -1.47554      4.05760      8.07909         0.001279     -0.003197     -0.000875
      6.85308     -0.75094      8.07909         0.006540     -0.009567     -0.002590
      4.07687     -5.55947      8.07909        -0.000526      0.001509     -0.001414
      4.07687      4.05760      8.07909         0.001020     -0.001247     -0.000730
     -4.25175     -0.75094      8.07909        -0.000293     -0.001203     -0.000139
      1.30067     -0.75094     12.62429        -0.017322      0.068319     -0.010393
      1.30067     -0.75094      3.53389         0.000326      0.004697      0.007576
      1.30067     -0.75094      8.07909        -0.001573      0.001792      0.001939
      1.47554     -5.55947      8.07909        -0.001934     -0.000655     -0.002315
      1.47554      4.05760      8.07909        -0.001279     -0.003197     -0.000875
     -6.85308     -0.75094      8.07909        -0.006540     -0.009567     -0.002590
     -1.30067     -0.75094     12.62429         0.017322      0.068319     -0.010393
     -1.30067     -0.75094      3.53389        -0.000326      0.004697      0.007576
     -1.30067     -0.75094      8.07909         0.001573      0.001792      0.001939
     -4.07687     -5.55947      8.07909         0.000526      0.001509     -0.001414
     -4.07687      4.05760      8.07909        -0.001020     -0.001247     -0.000730
      4.25175     -0.75094      8.07909         0.000293     -0.001203     -0.000139
      2.77621     -6.31041      5.55651        -0.002411     -0.003543      0.000272
      2.77621      3.30666      5.55651        -0.001449      0.000292     -0.000569
     -5.55242     -1.50188      5.55651        -0.000887     -0.006648      0.004456
      0.00000     -1.50188     10.10170        -0.000000      0.003794     -0.002990
      0.00000     -1.50188      1.01131        -0.000000      0.213852     -0.137286
     -0.00000     -1.50188      5.55651        -0.000000     -0.001927      0.003385
     -2.77621     -6.31041      5.55651         0.002411     -0.003543      0.000272
     -2.77621      3.30666      5.55651         0.001449      0.000292     -0.000569
      5.55242     -1.50188      5.55651         0.000887     -0.006648      0.004456
     -4.07687      5.55947      5.55651        -0.001167      0.001497     -0.000609
      4.25175      0.75094      5.55651        -0.002365     -0.000734      0.001395
     -4.07687     -4.05760      5.55651         0.000215     -0.000754      0.000310
      1.47554      5.55947      5.55651         0.000779     -0.000446     -0.001536
     -6.85308      0.75094      5.55651         0.005877     -0.009167     -0.001584
      1.47554     -4.05760      5.55651        -0.000471     -0.002001      0.000797
     -1.30067      0.75094      1.01131        -0.018145      0.068265     -0.009472
     -1.30067      0.75094      5.55651        -0.002507      0.002226      0.003349
     -1.30067      0.75094     10.10170        -0.000520      0.005116      0.008232
      1.30067      0.75094      1.01131         0.018145      0.068265     -0.009472
      1.30067      0.75094      5.55651         0.002507      0.002226      0.003349
      1.30067      0.75094     10.10170         0.000520      0.005116      0.008232
     -1.47554      5.55947      5.55651        -0.000779     -0.000446     -0.001536
      6.85308      0.75094      5.55651        -0.005877     -0.009167     -0.001584
     -1.47554     -4.05760      5.55651         0.000471     -0.002001      0.000797
      4.07687      5.55947      5.55651         0.001167      0.001497     -0.000609
     -4.25175      0.75094      5.55651         0.002365     -0.000734      0.001395
      4.07687     -4.05760      5.55651        -0.000215     -0.000754      0.000310
      2.77621      1.60284      3.21903         0.001566     -0.001966      0.004933
      2.77621      1.60284      7.76423         0.000851      0.001804     -0.000883
     -5.55242     -3.20569      7.76423         0.020539     -0.000059     -0.002961
      0.00000      6.41138      7.76423        -0.000000      0.015517      0.017474
      0.00000     -3.20569      3.21903        -0.000000      0.012930     -0.011685
      0.00000     -3.20569      7.76423        -0.000000      0.000407      0.002228
     -2.77621      1.60284      3.21903        -0.001566     -0.001966      0.004933
     -2.77621      1.60284      7.76423        -0.000851      0.001804     -0.000883
      5.55242     -3.20569      7.76423        -0.020539     -0.000059     -0.002961
     -0.00000     -6.41138      5.87137        -0.000000      0.016141      0.015147
     -0.00000      3.20569      5.87137        -0.000000      0.000500     -0.000762
     -0.00000      3.20569     10.41656        -0.000000      0.012918     -0.015528
     -2.77621     -1.60284     10.41656         0.001804     -0.001940      0.001338
      5.55242      3.20569      5.87137         0.019962     -0.000010     -0.005573
     -2.77621     -1.60284      5.87137         0.001056      0.001870     -0.003801
      2.77621     -1.60284     10.41656        -0.001804     -0.001940      0.001338
     -5.55242      3.20569      5.87137        -0.019962     -0.000010     -0.005573
      2.77621     -1.60284      5.87137        -0.001056      0.001870     -0.003801
      0.00000     -9.59899      4.53665         0.000000     -0.771691      0.331768
      0.00000     -0.00000      4.54520        -0.000000     -0.011768     -0.011526
     -0.00000      0.00000      9.09040        -0.000000     -0.011863     -0.014400
     -2.77621      4.80854      4.54520         0.000493     -0.003441      0.005179
      5.55242     -0.00000      4.54520         0.006161      0.012397     -0.000273
     -2.77621     -4.80853      4.54520        -0.006809      0.013383     -0.000103
      2.77621      4.80854      4.54520        -0.000493     -0.003441      0.005179
     -5.55242     -0.00000      4.54520        -0.006161      0.012397     -0.000273
      2.77621     -4.80853      4.54520         0.006809      0.013383     -0.000103
 -----------------------------------------------------------------------------------
    total drift:                                0.000013     -0.000940      0.000153
```

## Frequencies at the wave vectors that the supercell holds, in THz

(0.000, −0.333, −0.333): 1.68 2.76 2.76 2.98 3.28 3.28 3.62 3.62 4.18 4.32 4.32 5.45 7.06 7.06 7.89 8.96 9.13 9.13 9.20 10.36 10.36 15.26 15.26 17.51 18.08 19.73 19.73

(−0.333, 0.000, 0.333): 2.29 2.39 2.96 2.98 3.38 3.47 3.48 3.63 4.17 4.45 4.67 4.81 6.41 6.64 7.62 8.55 9.21 9.47 9.64 10.33 10.62 15.13 15.54 18.04 18.21 18.97 19.28

Further known sources of error: the electrons' incomplete convergence; the phonons' missing dipole–dipole term.
